# Excerpts of the DFT runs: Na4SrTe2F2

Calculated with VASP (r²SCAN+rVV10).

The nominal charges in Na4SrTe2F2 are Na +1, Sr +2, Te -2 and F -1.

VASP, the last line of OSZICAR for every state that had DFT:
polymorph F1, state F1-1, 18 atoms: 1 F= -.21626378E+03 E0= -.21626378E+03  d E =-.259042E-36
    E0 / atoms = -216.26378 / 18 = -12.01465 eV
polymorph F2, state F2-1, 54 atoms: 1 F= -.64831216E+03 E0= -.64831216E+03  d E =-.116491E-10
    E0 / atoms = -648.31216 / 54 = -12.00578 eV
polymorph F2, state F2-82, 54 atoms: 1 F= -.64809568E+03 E0= -.64809568E+03  d E =-.613095E-16
    E0 / atoms = -648.09568 / 54 = -12.00177 eV
polymorph F2, state F2-37, 54 atoms: 1 F= -.64807538E+03 E0= -.64807538E+03  d E =-.655057E-22
    E0 / atoms = -648.07538 / 54 = -12.00140 eV
polymorph F2, state F2-244, 54 atoms: 1 F= -.64789582E+03 E0= -.64789582E+03  d E =-.178664E-37
    E0 / atoms = -647.89582 / 54 = -11.99807 eV
polymorph S40, state S40, 54 atoms: 1 F= -.64749362E+03 E0= -.64749362E+03  d E =-.704958E-37
    E0 / atoms = -647.49362 / 54 = -11.99062 eV
polymorph S202, state S202, 36 atoms: 1 F= -.43113547E+03 E0= -.43113547E+03  d E =-.429027E-13
    E0 / atoms = -431.13547 / 36 = -11.97599 eV
polymorph S134, state S134, 18 atoms: 1 F= -.21553278E+03 E0= -.21553278E+03  d E =-.251142E-32
    E0 / atoms = -215.53278 / 18 = -11.97404 eV
polymorph S164, state S164, 18 atoms: 1 F= -.21543687E+03 E0= -.21543687E+03  d E =-.687098E-12
    E0 / atoms = -215.43687 / 18 = -11.96871 eV
polymorph F1, state F1-SQS, 36 atoms: 1 F= -.42999928E+03 E0= -.42999928E+03  d E =-.393430E-35
    E0 / atoms = -429.99928 / 36 = -11.94442 eV

VASP's OSZICAR for state F1-1:
       N       E                     dE             d eps       ncg     rms          rms(c)
DAV:   1    -0.216278397052E+03   -0.21628E+03   -0.31282E+00  3592   0.107E+01    0.181E+01
DAV:   2    -0.216276650290E+03    0.17468E-02   -0.33210E-01  4464   0.416E+00    0.116E+01
DAV:   3    -0.216269889747E+03    0.67605E-02   -0.12128E-01  4656   0.284E+00    0.339E+00
DAV:   4    -0.216265472368E+03    0.44174E-02   -0.43146E-02  4328   0.157E+00    0.160E+00
DAV:   5    -0.216264232119E+03    0.12402E-02   -0.30511E-03  4664   0.361E-01    0.162E-01
DAV:   6    -0.216264067275E+03    0.16484E-03   -0.66148E-04  4568   0.183E-01    0.303E-01
DAV:   7    -0.216263849988E+03    0.21729E-03   -0.13178E-04  4536   0.651E-02    0.345E-02
DAV:   8    -0.216263820210E+03    0.29779E-04   -0.59784E-05  4184   0.599E-02    0.166E-02
DAV:   9    -0.216263781086E+03    0.39124E-04   -0.86101E-06  3000   0.258E-02    0.120E-02
DAV:  10    -0.216263781579E+03   -0.49294E-06   -0.74216E-06  2408   0.165E-02
   1 F= -.21626378E+03 E0= -.21626378E+03  d E =-.259042E-36

VASP's OUTCAR for state F1-1, positions and forces, with the atoms in the order F F F F Na Na Na Na Na Na Na Na Sr Sr Te Te Te Te:
 POSITION                                       TOTAL-FORCE (eV/Angst)
 -----------------------------------------------------------------------------------
      4.55962     -8.42281      4.95890        -0.000000      0.001070     -0.000000
      2.27981     -4.70750      1.65297        -0.000000     -0.001070     -0.000000
      2.27981     -1.63419      4.95890        -0.000000      0.000992     -0.000000
      4.55962    -11.49612      1.65297         0.000000     -0.000992     -0.000000
      4.55962     -9.87321      3.29095         0.000000     -0.000246     -0.000671
      2.27981     -3.25710      6.59688        -0.000000      0.000246     -0.000671
      4.55962     -1.60886      4.95890        -0.000000     -0.000480     -0.000000
      2.27981    -11.52146      1.65297         0.000000      0.000480     -0.000000
      2.27981      0.00000      3.30593         0.000000     -0.000000     -0.000000
      2.27981      0.00000      0.00000         0.000000     -0.000000     -0.000000
      4.55962     -9.87321      0.01498        -0.000000     -0.000246      0.000671
      2.27981     -3.25710      3.32091         0.000000      0.000246      0.000671
      2.27981     -7.53558      4.95890         0.000000     -0.003841     -0.000000
      4.55962     -5.59474      1.65297        -0.000000      0.003841     -0.000000
      4.55962     -1.66103      1.65297        -0.000000     -0.000684     -0.000000
      2.27981    -11.46928      4.95890         0.000000      0.000684     -0.000000
      4.55962     -4.92604      4.95890        -0.000000     -0.000376     -0.000000
      2.27981     -8.20428      1.65297         0.000000      0.000376     -0.000000
 -----------------------------------------------------------------------------------
    total drift:                               -0.000000      0.000000     -0.000000
